# Searches of neighbouring compositions: MnV3Pd2F21

DFT here is VASP in r²SCAN+rVV10. “The potential” is a learned interatomic potential.

V2PdF12, as DFT relaxed it:
P-3; a 4.859, b 4.859, c 9.015, α 90.0, β 90.0, γ 120.0
V 2d 0.667 0.333 0.229
Pd 1b 0.000 0.000 0.500
F 6g 0.327 0.967 0.868
F 6g 0.034 0.660 0.639
V has 6 F at 1.71–1.87 Å; Pd has 6 F at 2.14 Å.

The relaxation of V2PdF12 on the coarser k-mesh, printed by the script:
step   energy/eV  volume/Å³  force/(eV/Å)  pressure/GPa  cycles
   1  -126.37826    187.688        0.3077         1.199      36
   2  -126.38272    183.959        0.3255         1.707      13
   3  -126.39911    184.483        0.0807         0.087      14
   4  -126.39975    184.314        0.0096        -0.095      13

VASP's OSZICAR for V2PdF12, on the final 6×6×3 k-mesh:
       N       E                     dE             d eps       ncg     rms          rms(c)
DAV:   1     0.347738178937E+04    0.34774E+04   -0.66295E+04  8128   0.207E+03
DAV:   2     0.467108689023E+03   -0.30103E+04   -0.28795E+04  9868   0.120E+03
DAV:   3    -0.148286032720E+03   -0.61539E+03   -0.57526E+03 14120   0.549E+02
DAV:   4    -0.212546875772E+03   -0.64261E+02   -0.61533E+02 14744   0.221E+02
DAV:   5    -0.216099114018E+03   -0.35522E+01   -0.34474E+01 14304   0.471E+01
DAV:   6    -0.216416538070E+03   -0.31742E+00   -0.31034E+00 14624   0.140E+01    0.410E+01
DAV:   7    -0.133957948690E+03    0.82459E+02   -0.23016E+01 12760   0.815E+01    0.256E+01
DAV:   8    -0.137722608205E+03   -0.37647E+01   -0.57056E+01 14072   0.111E+02    0.495E+01
DAV:   9    -0.133527893983E+03    0.41947E+01   -0.58291E+00 14180   0.292E+01    0.392E+01
DAV:  10    -0.134168039739E+03   -0.64015E+00   -0.32196E-01 13880   0.608E+00    0.393E+01
DAV:  11    -0.131516050299E+03    0.26520E+01   -0.28442E-01 12944   0.153E+01    0.343E+01
DAV:  12    -0.131167237274E+03    0.34881E+00   -0.22617E-01 13720   0.486E+00    0.329E+01
DAV:  13    -0.133836348588E+03   -0.26691E+01   -0.13230E+00 13184   0.144E+01    0.419E+01
DAV:  14    -0.133421465178E+03    0.41488E+00   -0.56630E-01 13896   0.126E+01    0.399E+01
DAV:  15    -0.134659318736E+03   -0.12379E+01   -0.34702E-01 13212   0.776E+00    0.430E+01
DAV:  16    -0.128209460281E+03    0.64499E+01   -0.84283E+00 13584   0.413E+01    0.274E+01
DAV:  17    -0.122214509557E+03    0.59950E+01   -0.34657E+00 14312   0.332E+01    0.215E+01
DAV:  18    -0.107195275123E+03    0.15019E+02   -0.15113E+01 13408   0.512E+01    0.321E+01
DAV:  19    -0.111219878971E+03   -0.40246E+01   -0.20149E+00 12720   0.142E+01    0.291E+01
DAV:  20    -0.109714108793E+03    0.15058E+01   -0.27631E-01 12096   0.430E+00    0.304E+01
DAV:  21    -0.122405344894E+03   -0.12691E+02   -0.96079E+00 13232   0.381E+01    0.203E+01
DAV:  22    -0.122682847295E+03   -0.27750E+00   -0.13704E+00 14200   0.131E+01    0.209E+01
DAV:  23    -0.121583649280E+03    0.10992E+01   -0.15364E+00 14200   0.205E+01    0.199E+01
DAV:  24    -0.118459603919E+03    0.31240E+01   -0.92072E-01 14448   0.132E+01    0.233E+01
DAV:  25    -0.122722487917E+03   -0.42629E+01   -0.12224E+00 14020   0.163E+01    0.190E+01
DAV:  26    -0.125278528014E+03   -0.25560E+01   -0.74886E-01 14152   0.137E+01    0.156E+01
DAV:  27    -0.126918325988E+03   -0.16398E+01   -0.14196E+00 13864   0.175E+01    0.917E+00
DAV:  28    -0.126601745111E+03    0.31658E+00   -0.53991E-01 14720   0.101E+01    0.908E+00
DAV:  29    -0.126873199712E+03   -0.27145E+00   -0.14310E-01 13464   0.598E+00    0.693E+00
DAV:  30    -0.126850726939E+03    0.22473E-01   -0.12299E-01 13984   0.621E+00    0.465E+00
DAV:  31    -0.126776485786E+03    0.74241E-01   -0.35876E-02 14576   0.323E+00    0.382E+00
DAV:  32    -0.126704762122E+03    0.71724E-01   -0.20035E-02 13848   0.273E+00    0.384E+00
DAV:  33    -0.126657958970E+03    0.46803E-01   -0.13603E-02 13672   0.266E+00    0.328E+00
DAV:  34    -0.126617338042E+03    0.40621E-01   -0.85679E-03 14536   0.128E+00    0.336E+00
DAV:  35    -0.126595285381E+03    0.22053E-01   -0.12923E-03 14168   0.696E-01    0.332E+00
DAV:  36    -0.126487219979E+03    0.10807E+00   -0.16751E-02 13472   0.355E+00    0.328E+00
DAV:  37    -0.126428493792E+03    0.58726E-01   -0.16331E-02 14032   0.210E+00    0.339E+00
DAV:  38    -0.126429619603E+03   -0.11258E-02   -0.28730E-03 14128   0.576E-01    0.327E+00
DAV:  39    -0.126430520818E+03   -0.90122E-03   -0.46213E-04 14088   0.349E-01    0.314E+00
DAV:  40    -0.126430046203E+03    0.47461E-03   -0.41444E-03 13616   0.124E+00    0.267E+00
DAV:  41    -0.126429443028E+03    0.60318E-03   -0.26169E-02 13712   0.302E+00    0.154E+00
DAV:  42    -0.126414355578E+03    0.15087E-01   -0.21504E-02 14312   0.211E+00    0.101E+00
DAV:  43    -0.126411012517E+03    0.33431E-02   -0.45682E-03 14056   0.740E-01    0.894E-01
DAV:  44    -0.126406702807E+03    0.43097E-02   -0.11360E-03 13456   0.572E-01    0.783E-01
DAV:  45    -0.126400089904E+03    0.66129E-02   -0.13546E-02 13424   0.225E+00    0.231E-01
DAV:  46    -0.126399559747E+03    0.53016E-03   -0.38114E-03 13960   0.590E-01    0.319E-01
DAV:  47    -0.126400977115E+03   -0.14174E-02   -0.83029E-04 13840   0.466E-01    0.114E-01
DAV:  48    -0.126400989148E+03   -0.12033E-04   -0.15394E-04 12616   0.155E-01    0.105E-01
DAV:  49    -0.126400933798E+03    0.55350E-04   -0.45790E-05 11200   0.102E-01    0.913E-02
DAV:  50    -0.126400909184E+03    0.24614E-04   -0.44775E-05  9904   0.129E-01    0.777E-02
DAV:  51    -0.126400875757E+03    0.33427E-04   -0.64890E-05 10712   0.105E-01    0.710E-02
DAV:  52    -0.126400877733E+03   -0.19762E-05   -0.54058E-05  9168   0.118E-01    0.583E-02
DAV:  53    -0.126400873865E+03    0.38687E-05   -0.36701E-05  8000   0.506E-02
   1 F= -.12640087E+03 E0= -.12640087E+03  d E =-.435190E-17  mag=     1.9997

MnVF9, as DFT relaxed it:
Cc; a 7.599, b 13.018, c 5.261, α 90.0, β 95.9, γ 90.0
Mn 4a 0.259 0.910 0.918
V 4a 0.811 0.146 0.126
F 4a 0.811 0.016 0.137
F 4a 0.631 0.157 0.912
F 4a 0.526 0.644 0.377
F 4a 0.466 0.335 0.414
F 4a 0.461 0.968 0.983
F 4a 0.175 0.983 0.204
F 4a 0.318 0.196 0.637
F 4a 0.317 0.159 0.163
F 4a 0.713 0.830 0.899
Mn has 6 F at 1.71–1.95 Å; V has 6 F at 1.69–2.05 Å.

The relaxation of MnVF9 on the coarser k-mesh, printed by the script:
step   energy/eV  volume/Å³  force/(eV/Å)  pressure/GPa  cycles
   1  -175.86615    263.283        0.2715         0.825      33
   2  -175.86611    258.051        0.2879         1.413      12
   3  -175.88046    259.502        0.0439         0.245      13
   4  -175.87078    259.944         0.144        -0.444      13
   5  -175.88249    259.748        0.0216        -0.054      12
   6  -175.88213    258.855        0.0129         0.158      12

VASP's OSZICAR for MnVF9, on the final 5×4×4 k-mesh:
       N       E                     dE             d eps       ncg     rms          rms(c)
DAV:   1     0.544471630853E+04    0.54447E+04   -0.88141E+04 14430   0.232E+03
DAV:   2     0.102520674280E+04   -0.44195E+04   -0.41907E+04 16786   0.121E+03
DAV:   3    -0.870796901470E+02   -0.11123E+04   -0.10259E+04 23892   0.670E+02
DAV:   4    -0.279447769482E+03   -0.19237E+03   -0.18145E+03 25396   0.329E+02
DAV:   5    -0.298987417887E+03   -0.19540E+02   -0.19143E+02 25240   0.121E+02
DAV:   6    -0.301418019953E+03   -0.24306E+01   -0.23962E+01 25280   0.413E+01    0.512E+01
DAV:   7    -0.185689654627E+03    0.11573E+03   -0.42974E+01 22992   0.117E+02    0.270E+01
DAV:   8    -0.183043741071E+03    0.26459E+01   -0.63973E+01 24600   0.143E+02    0.327E+01
DAV:   9    -0.176201777561E+03    0.68420E+01   -0.13501E+01 23984   0.106E+02    0.167E+01
DAV:  10    -0.175801233633E+03    0.40054E+00   -0.16658E+00 24656   0.115E+01    0.162E+01
DAV:  11    -0.176459044209E+03   -0.65781E+00   -0.51704E-01 25016   0.194E+01    0.166E+01
DAV:  12    -0.177205576803E+03   -0.74653E+00   -0.21123E+00 22992   0.184E+01    0.144E+01
DAV:  13    -0.177678489149E+03   -0.47291E+00   -0.31241E-01 24896   0.871E+00    0.150E+01
DAV:  14    -0.176758638947E+03    0.91985E+00   -0.35282E-01 24896   0.108E+01    0.111E+01
DAV:  15    -0.176446626809E+03    0.31201E+00   -0.14992E-01 24360   0.516E+00    0.964E+00
DAV:  16    -0.176360643963E+03    0.85983E-01   -0.24312E-02 25336   0.177E+00    0.907E+00
DAV:  17    -0.176287225035E+03    0.73419E-01   -0.26330E-02 24512   0.191E+00    0.831E+00
DAV:  18    -0.176137790846E+03    0.14943E+00   -0.10882E-01 24408   0.500E+00    0.653E+00
DAV:  19    -0.175938239935E+03    0.19955E+00   -0.41193E-01 24392   0.965E+00    0.301E+00
DAV:  20    -0.175900196788E+03    0.38043E-01   -0.71434E-02 24936   0.364E+00    0.188E+00
DAV:  21    -0.175890439425E+03    0.97574E-02   -0.17593E-02 24760   0.191E+00    0.127E+00
DAV:  22    -0.175883349721E+03    0.70897E-02   -0.20947E-02 24608   0.204E+00    0.530E-01
DAV:  23    -0.175881805150E+03    0.15446E-02   -0.64821E-03 24648   0.128E+00    0.113E-01
DAV:  24    -0.175881730602E+03    0.74548E-04   -0.11336E-03 24768   0.416E-01    0.640E-02
DAV:  25    -0.175881753276E+03   -0.22674E-04   -0.23435E-04 23168   0.225E-01    0.103E-01
DAV:  26    -0.175881744540E+03    0.87360E-05   -0.56401E-05 16504   0.118E-01    0.654E-02
DAV:  27    -0.175881738760E+03    0.57798E-05   -0.10892E-05  8920   0.603E-02
   1 F= -.17588174E+03 E0= -.17588174E+03  d E =-.228072E-22  mag=     6.0001

MnVPd2F12, as DFT relaxed it:
P-1; a 4.930, b 4.931, c 9.679, α 90.1, β 104.7, γ 119.7
Mn 1f 0.500 0.000 0.500
V 1e 0.500 0.500 0.000
Pd 2i 0.996 0.746 0.746
F 2i 0.723 0.768 0.881
F 2i 0.421 0.161 0.884
F 2i 0.114 0.455 0.884
F 2i 0.722 0.267 0.388
F 2i 0.433 0.667 0.386
F 2i 0.122 0.957 0.387
Mn has 6 F at 1.82 Å; V has 6 F at 1.83–1.87 Å; Pd has 6 F at 2.14–2.17 Å.

The relaxation of MnVPd2F12 on the coarser k-mesh, printed by the script:
step   energy/eV  volume/Å³  force/(eV/Å)  pressure/GPa  cycles
   1  -145.64255    197.116        0.2693         1.634      45
   2  -145.64523    193.196        0.2629         2.215      11
   3  -145.67014     195.07        0.0841         -0.19      20
   4  -145.66897    195.603        0.0674        -0.262      14
   5  -145.67253     195.56        0.0427         0.035      16
   6  -145.67249    195.338        0.0325         0.177      11
   7  -145.67379    195.566        0.0198        -0.054      16

VASP's OSZICAR for MnVPd2F12, on the final 6×6×3 k-mesh:
       N       E                     dE             d eps       ncg     rms          rms(c)
DAV:   1    -0.145673094815E+03   -0.14567E+03   -0.78827E-05 28976   0.100E-01    0.782E-03
DAV:   2    -0.145673095020E+03   -0.20533E-06   -0.30294E-06 14448   0.299E-02    0.626E-03
DAV:   3    -0.145673094965E+03    0.54635E-07   -0.19260E-06 13720   0.315E-02    0.311E-03
DAV:   4    -0.145673095157E+03   -0.19142E-06   -0.13567E-06 13344   0.199E-02    0.278E-03
DAV:   5    -0.145673095635E+03   -0.47844E-06   -0.87666E-07 13440   0.181E-02
   1 F= -.14567310E+03 E0= -.14567310E+03  d E =-.918414E-30  mag=     8.0000

MnVF8, as DFT relaxed it:
P-1; a 5.143, b 5.160, c 10.446, α 101.8, β 90.4, γ 90.7
Mn 1e 0.500 0.500 0.000
Mn 1a 0.000 0.000 0.000
V 2i 0.754 0.589 0.682
F 2i 0.886 0.749 0.570
F 2i 0.529 0.229 0.296
F 2i 0.620 0.427 0.825
F 2i 0.964 0.572 0.289
F 2i 0.678 0.217 0.033
F 2i 0.175 0.269 0.949
F 2i 0.620 0.326 0.575
F 2i 0.884 0.869 0.822
Mn has 6 F at 1.82–2.04 Å; V has 6 F at 1.70–1.97 Å.

The relaxation of MnVF8 on the coarser k-mesh, printed by the script:
step   energy/eV  volume/Å³  force/(eV/Å)  pressure/GPa  cycles
   1  -166.79715    274.756        0.3301         0.928      30
   2  -166.79413    269.295        0.3517         1.258      14
   3  -166.82265    271.399        0.0935         0.234      14
   4  -166.82209    271.006        0.0562        -0.055      14
   5  -166.82437    271.164        0.0554        -0.067      14
   6  -166.82504    271.281        0.0096         0.023      14

VASP's OSZICAR for MnVF8, on the final 5×5×3 k-mesh:
       N       E                     dE             d eps       ncg     rms          rms(c)
DAV:   1     0.484468574798E+04    0.48447E+04   -0.79773E+04 18846   0.223E+03
DAV:   2     0.945839014280E+03   -0.38988E+04   -0.37039E+04 22448   0.116E+03
DAV:   3    -0.721140844540E+02   -0.10180E+04   -0.94091E+03 31480   0.648E+02
DAV:   4    -0.256059193362E+03   -0.18395E+03   -0.17403E+03 33410   0.340E+02
DAV:   5    -0.275648722779E+03   -0.19590E+02   -0.19149E+02 33216   0.120E+02
DAV:   6    -0.277960373568E+03   -0.23117E+01   -0.22655E+01 33096   0.400E+01    0.440E+01
DAV:   7    -0.176703056471E+03    0.10126E+03   -0.35738E+01 30088   0.100E+02    0.251E+01
DAV:   8    -0.172154921369E+03    0.45481E+01   -0.55701E+01 31616   0.111E+02    0.325E+01
DAV:   9    -0.167523052417E+03    0.46319E+01   -0.86257E+00 30176   0.525E+01    0.186E+01
DAV:  10    -0.167170368043E+03    0.35268E+00   -0.10512E+00 32648   0.154E+01    0.170E+01
DAV:  11    -0.168700720250E+03   -0.15304E+01   -0.94459E-01 31272   0.227E+01    0.160E+01
DAV:  12    -0.166908026548E+03    0.17927E+01   -0.26600E+00 28344   0.516E+01    0.547E+00
DAV:  13    -0.166949327448E+03   -0.41301E-01   -0.49822E-01 31936   0.787E+00    0.443E+00
DAV:  14    -0.166832717979E+03    0.11661E+00   -0.10224E-01 31632   0.749E+00    0.172E+00
DAV:  15    -0.166845395220E+03   -0.12677E-01   -0.22062E-02 31896   0.184E+00    0.164E+00
DAV:  16    -0.166831506684E+03    0.13889E-01   -0.22094E-02 31832   0.360E+00    0.919E-01
DAV:  17    -0.166826595481E+03    0.49112E-02   -0.13920E-02 31760   0.232E+00    0.449E-01
DAV:  18    -0.166827264871E+03   -0.66939E-03   -0.32920E-03 32816   0.818E-01    0.465E-01
DAV:  19    -0.166825699540E+03    0.15653E-02   -0.18740E-03 29400   0.138E+00    0.222E-01
DAV:  20    -0.166825329841E+03    0.36970E-03   -0.20251E-03 32280   0.896E-01    0.806E-02
DAV:  21    -0.166825244514E+03    0.85328E-04   -0.66005E-04 31328   0.315E-01    0.791E-02
DAV:  22    -0.166825176723E+03    0.67791E-04   -0.11008E-04 26608   0.236E-01    0.619E-02
DAV:  23    -0.166825153770E+03    0.22953E-04   -0.15607E-04 30520   0.191E-01    0.403E-02
DAV:  24    -0.166825114732E+03    0.39038E-04   -0.19607E-05 16808   0.194E-01    0.227E-02
DAV:  25    -0.166825114701E+03    0.30948E-07   -0.60319E-05 19808   0.109E-01    0.120E-02
DAV:  26    -0.166825121513E+03   -0.68119E-05   -0.22254E-05 15288   0.594E-02    0.680E-03
DAV:  27    -0.166825120891E+03    0.62221E-06   -0.61244E-06 12672   0.443E-02
   1 F= -.16682512E+03 E0= -.16682512E+03  d E =-.777094E-17  mag=     8.0001

VF5, as DFT relaxed it:
Pnma; a 5.127, b 8.288, c 7.686, α 90.0, β 90.0, γ 90.0
V 4c 0.235 0.750 0.435
F 4c 0.966 0.250 0.031
F 4c 0.058 0.750 0.621
F 4c 0.072 0.250 0.706
F 8d 0.233 0.956 0.397
V has 6 F at 1.69–2.03 Å.

The relaxation of VF5 on the coarser k-mesh, printed by the script:
step   energy/eV  volume/Å³  force/(eV/Å)  pressure/GPa  cycles
   1  -189.90253    338.261        0.4959        -2.547       9
   2  -189.91736    331.537        0.4846        -2.348      12
   3  -189.95064    323.053        0.2556        -0.782      12
   4  -189.94593    329.547        0.2857         1.076      12
   5   -189.9706    326.586        0.0202         0.023      12

VASP's OSZICAR for VF5, on the final 5×3×3 k-mesh:
       N       E                     dE             d eps       ncg     rms          rms(c)
DAV:   1    -0.189998477535E+03   -0.19000E+03   -0.37489E+00  4780   0.204E+01    0.194E+00
DAV:   2    -0.189992860653E+03    0.56169E-02   -0.54028E-01  5688   0.133E+01    0.152E+00
DAV:   3    -0.189977809083E+03    0.15052E-01   -0.92228E-02  5844   0.537E+00    0.762E-01
DAV:   4    -0.189973968839E+03    0.38402E-02   -0.86419E-03  5928   0.151E+00    0.391E-01
DAV:   5    -0.189974036858E+03   -0.68019E-04   -0.71152E-03  5856   0.696E-01    0.133E-01
DAV:   6    -0.189973906926E+03    0.12993E-03   -0.53287E-04  5584   0.336E-01    0.672E-02
DAV:   7    -0.189973937297E+03   -0.30370E-04   -0.36645E-04  5416   0.153E-01    0.224E-02
DAV:   8    -0.189973979227E+03   -0.41930E-04   -0.49426E-05  3736   0.915E-02    0.114E-02
DAV:   9    -0.189973978464E+03    0.76295E-06   -0.93873E-06  2008   0.530E-02
   1 F= -.18997398E+03 E0= -.18997398E+03  d E =-.835015E-12

MnF4, as DFT relaxed it:
I41/a (origin choice 1); a 12.601, b 12.601, c 5.742, α 90.0, β 90.0, γ 90.0
Mn 16f 0.879 0.628 0.393
F 16f 0.025 0.630 0.354
F 16f 0.732 0.129 0.854
F 16f 0.385 0.027 0.090
F 16f 0.884 0.727 0.595
Mn has 6 F at 1.70–1.93 Å.

The relaxation of MnF4 on the coarser k-mesh, printed by the script:
step   energy/eV  volume/Å³  force/(eV/Å)  pressure/GPa  cycles
   1  -322.58184     470.39        0.3427        -1.863      20
   2  -322.60749    464.768        0.3387        -1.567      12
   3  -322.64282    459.339        0.1704        -0.659      10
   4  -322.65344    455.914         0.013        -0.009      12

VASP's OSZICAR for MnF4, on the final 5×3×3 k-mesh:
       N       E                     dE             d eps       ncg     rms          rms(c)
DAV:   1     0.111525914683E+05    0.11153E+05   -0.15770E+05 23008   0.257E+03
DAV:   2     0.240229318238E+04   -0.87503E+04   -0.81273E+04 24720   0.123E+03
DAV:   3     0.326895866017E+02   -0.23696E+04   -0.21508E+04 34552   0.763E+02
DAV:   4    -0.446269863062E+03   -0.47896E+03   -0.43283E+03 36600   0.425E+02
DAV:   5    -0.524760511908E+03   -0.78491E+02   -0.72193E+02 33888   0.258E+02
DAV:   6    -0.538505967794E+03   -0.13745E+02   -0.13493E+02 37448   0.845E+01    0.737E+01
DAV:   7    -0.337394384034E+03    0.20111E+03   -0.11626E+02 33984   0.136E+02    0.327E+01
DAV:   8    -0.325352675298E+03    0.12042E+02   -0.97242E+01 36960   0.137E+02    0.249E+01
DAV:   9    -0.322953320682E+03    0.23994E+01   -0.14507E+01 36896   0.882E+01    0.105E+01
DAV:  10    -0.322495341495E+03    0.45798E+00   -0.19621E+00 35336   0.989E+00    0.656E+00
DAV:  11    -0.322543331746E+03   -0.47990E-01   -0.14962E+00 33200   0.767E+00    0.261E+00
DAV:  12    -0.322641698848E+03   -0.98367E-01   -0.45342E-01 28480   0.132E+01    0.871E-01
DAV:  13    -0.322645060765E+03   -0.33619E-02   -0.53350E-02 34376   0.199E+00    0.544E-01
DAV:  14    -0.322651585348E+03   -0.65246E-02   -0.96158E-03 37216   0.110E+00    0.323E-01
DAV:  15    -0.322652324181E+03   -0.73883E-03   -0.40611E-03 29920   0.850E-01    0.184E-01
DAV:  16    -0.322651978321E+03    0.34586E-03   -0.76834E-04 33600   0.496E-01    0.514E-02
DAV:  17    -0.322651997441E+03   -0.19119E-04   -0.39390E-04 28144   0.155E-01    0.259E-02
DAV:  18    -0.322652010185E+03   -0.12744E-04   -0.71975E-05 17048   0.678E-02    0.232E-02
DAV:  19    -0.322652003417E+03    0.67681E-05   -0.65236E-06 13152   0.522E-02
   1 F= -.32265200E+03 E0= -.32265200E+03  d E =-.297014E-39  mag=    24.0000

MnF3, as DFT relaxed it:
C2/c; a 8.896, b 5.083, c 5.373, α 90.0, β 124.2, γ 90.0
Mn 4d 0.250 0.250 0.500
F 4e 0.000 0.648 0.750
F 8f 0.200 0.043 0.755
Mn has 6 F at 1.87–1.97 Å.

The relaxation of MnF3 on the coarser k-mesh, printed by the script:
step  energy/eV  volume/Å³  force/(eV/Å)  pressure/GPa  cycles
   1   -71.8471    109.342        0.0258        -1.186      20
   2  -71.85827    107.169        0.0339        -0.449      16
   3  -71.87693      103.3        0.0951        -0.567      15
   4  -71.88044    103.133        0.0599         0.565      14
   5  -71.88842    102.323        0.0415         0.127      15
   6  -71.89146    100.429        0.0418        -0.417      15
   7  -71.89175    100.199         0.015         0.128      12
   8  -71.89248     100.51         0.006          0.07      14

VASP's OSZICAR for MnF3, on the final 8×8×8 k-mesh:
       N       E                     dE             d eps       ncg     rms          rms(c)
DAV:   1     0.134472602568E+04    0.13447E+04   -0.44578E+04 47461   0.250E+03
DAV:   2     0.821799764304E+02   -0.12625E+04   -0.11799E+04 47950   0.121E+03
DAV:   3    -0.101324082127E+03   -0.18350E+03   -0.17264E+03 58093   0.452E+02
DAV:   4    -0.111263794070E+03   -0.99397E+01   -0.96459E+01 57949   0.116E+02
DAV:   5    -0.111619766030E+03   -0.35597E+00   -0.34893E+00 55576   0.191E+01
DAV:   6    -0.111643549700E+03   -0.23784E-01   -0.23602E-01 57264   0.507E+00    0.266E+01
DAV:   7    -0.753182266593E+02    0.36325E+02   -0.23137E+01 47704   0.106E+02    0.119E+01
DAV:   8    -0.718713265205E+02    0.34469E+01   -0.15121E+01 56400   0.858E+01    0.607E+00
DAV:   9    -0.719670055258E+02   -0.95679E-01   -0.61938E-01 54591   0.166E+01    0.420E+00
DAV:  10    -0.718496995657E+02    0.11731E+00   -0.79840E-01 49256   0.125E+01    0.148E+00
DAV:  11    -0.718771501882E+02   -0.27451E-01   -0.55018E-02 54728   0.616E+00    0.673E-01
DAV:  12    -0.718840232586E+02   -0.68731E-02   -0.16109E-02 52872   0.346E+00    0.250E-01
DAV:  13    -0.718856761579E+02   -0.16529E-02   -0.32770E-03 54592   0.222E+00    0.181E-01
DAV:  14    -0.718861585696E+02   -0.48241E-03   -0.10336E-03 52664   0.128E+00    0.546E-02
DAV:  15    -0.718862137851E+02   -0.55216E-04   -0.11030E-04 56608   0.226E-01    0.355E-02
DAV:  16    -0.718862427771E+02   -0.28992E-04   -0.40275E-05 51112   0.136E-01    0.166E-02
DAV:  17    -0.718862532077E+02   -0.10431E-04   -0.37416E-06 27320   0.906E-02    0.740E-03
DAV:  18    -0.718862568180E+02   -0.36103E-05   -0.21633E-06 24168   0.601E-02    0.286E-03
DAV:  19    -0.718862575735E+02   -0.75548E-06   -0.16948E-06 22392   0.275E-02
   1 F= -.71886258E+02 E0= -.71885101E+02  d E =-.231303E-02  mag=     8.0000

The lowest states of the two searches for VPdF7, in the potential:
group  atoms  Å³/atom  meV/atom
Cc        18    13.26       0.0
P-1       18    13.48       1.2
P1        18    13.52       4.1
P1        18    13.56       5.3
P1        18    13.61       5.3
P1        18    13.87       5.5
P-1       18    12.65       8.8
P1        18    13.32       8.9
P1        18    13.36       9.6
P21       18    13.81      11.5
P1        18    14.24      13.3
P21       18    13.84      13.3

The lowest of them:
Cc; a 4.956, b 21.171, c 4.996, α 90.0, β 114.4, γ 90.0
V 4a 0.405 0.408 0.207
Pd 4a 0.504 0.203 0.120
F 4a 0.867 0.253 0.243
F 4a 0.109 0.115 0.517
F 4a 0.630 0.345 0.489
F 4a 0.651 0.162 0.510
F 4a 0.699 0.091 0.915
F 4a 0.174 0.457 0.939
F 4a 0.147 0.035 0.905
V has 6 F at 1.70–1.94 Å; Pd has 4 F at 1.95–1.98 Å.

The lowest states of the two searches for MnVF7, in the potential:
group  atoms  Å³/atom  meV/atom
C2        18    12.12       0.0
P1        18    12.06       0.7
P-1       18    12.34       3.5
P-1       18    12.35       3.5
P1        18    12.39       4.2
C2/c      36    13.64       4.6
C2/c      36    13.64       4.6
C2        18    12.38       4.7
C2        18    12.37       4.7
P21       18    12.60       5.6
Cm        18    12.62       6.7
Cc        18    12.46       7.8

The lowest of them:
C2; a 9.242, b 4.954, c 9.723, α 90.0, β 101.4, γ 90.0
Mn 4c 0.681 0.831 0.114
V 4c 0.954 0.864 0.664
F 4c 0.783 0.956 0.574
F 4c 0.914 0.022 0.835
F 4c 0.643 0.210 0.779
F 4c 0.565 0.632 0.647
F 2b 0.000 0.700 0.500
F 4c 0.728 0.623 0.941
F 2a 0.000 0.440 0.000
F 4c 0.617 0.041 0.278
Mn has 6 F at 1.81–2.09 Å; V has 6 F at 1.71–2.03 Å.

The lowest states of the two searches for V2PdF12, in the potential:
group  atoms  Å³/atom  meV/atom
P-3       15    12.51       0.0
R-3       15    12.56       0.0
P-1       15    12.61       1.3
P-1       15    12.65       2.5
P-1       15    12.66       2.5
P1        30    12.48       3.3
R3        15    12.31       4.8
R3        15    12.31       4.8
P1        60    12.34       5.1
P1        30    12.36       5.4
P-1       30    12.69       5.7
P1        15    12.39       6.0

The lowest of them:
P-3; a 4.894, b 4.894, c 9.048, α 90.0, β 90.0, γ 120.0
V 2d 0.667 0.333 0.230
Pd 1b 0.000 0.000 0.500
F 6g 0.331 0.965 0.867
F 6g 0.040 0.668 0.640
V has 6 F at 1.71–1.86 Å; Pd has 6 F at 2.15 Å.

The lowest states of the two searches for MnV2F12, in the potential:
group  atoms  Å³/atom  meV/atom
P-3       15    12.54       0.0
P-1       15    12.53       0.0
P-1       30    12.59       0.3
P-1       30    12.58       0.5
P-1       15    12.63       1.1
P-1       15    12.63       1.1
P1        60    12.65       1.4
P1        15    13.31       1.5
P1        15    13.34       1.7
P-1       15    12.70       1.9
P-1       15    12.71       1.9
P1        30    12.50       2.3

The lowest of them:
P-3; a 4.907, b 4.907, c 9.025, α 90.0, β 90.0, γ 120.0
Mn 1a 0.000 0.000 0.000
V 2d 0.333 0.667 0.268
F 6g 0.657 0.031 0.635
F 6g 0.364 0.050 0.863
Mn has 6 F at 2.08 Å; V has 6 F at 1.71–1.86 Å.

The lowest states of the two searches for V2PdF11, in the potential:
group  atoms  Å³/atom  meV/atom
P-1       28    13.53       0.0
P-1       28    13.55       0.0
P-1       28    13.67       0.1
P-1       28    13.66       0.1
P-1       28    13.77       3.7
P-1       28    13.78       3.7
P1        14    13.96       3.8
P1        14    13.44       4.5
P1        28    14.44       7.8
P-1       28    13.08       8.4
P1        28    13.46      11.2
P-1       28    12.96      13.1

The lowest of them:
P-1; a 6.994, b 7.045, c 8.605, α 104.2, β 108.4, γ 98.2
V 2i 0.231 0.263 0.998
V 2i 0.765 0.230 0.279
Pd 1h 0.500 0.500 0.500
Pd 1f 0.500 0.000 0.500
F 2i 0.095 0.592 0.774
F 2i 0.751 0.425 0.468
F 2i 0.678 0.709 0.160
F 2i 0.758 0.022 0.086
F 2i 0.941 0.144 0.417
F 2i 0.454 0.951 0.703
F 2i 0.479 0.704 0.870
F 2i 0.748 0.489 0.910
F 2i 0.977 0.201 0.870
F 2i 0.193 0.188 0.165
F 2i 0.424 0.257 0.559
V has 6 F at 1.70–1.98 Å; Pd has 4 F at 1.95–1.98 Å.

The lowest states of the two searches for MnVF8, in the potential:
group  atoms  Å³/atom  meV/atom
P-1       20    13.74       0.0
P21       20    13.40       1.1
P21       20    13.40       1.1
P-1       20    13.77       2.0
P-1       20    14.02       2.1
P1        20    13.46       2.5
P1        20    13.47       2.5
P1        40    13.47       2.5
P1        40    13.47       2.5
P21       40    13.56       3.7
P21       20    13.56       3.9
P21       60    13.57       3.9

The lowest of them:
P-1; a 5.173, b 5.180, c 10.471, α 90.2, β 101.6, γ 91.1
Mn 1e 0.500 0.500 0.000
Mn 1a 0.000 0.000 0.000
V 2i 0.409 0.246 0.316
F 2i 0.249 0.115 0.427
F 2i 0.772 0.477 0.706
F 2i 0.570 0.380 0.174
F 2i 0.431 0.032 0.711
F 2i 0.780 0.325 0.967
F 2i 0.735 0.827 0.053
F 2i 0.670 0.379 0.422
F 2i 0.133 0.114 0.176
Mn has 6 F at 1.81–2.07 Å; V has 6 F at 1.70–1.97 Å.

The lowest states of the two searches for MnVF9, in the potential:
group  atoms  Å³/atom  meV/atom
Cc        22    11.97       0.0
P-1       22    12.20       4.8
P-1       22    13.28       5.3
P21       22    12.66       6.7
P21       22    12.66       6.7
P21       44    12.67       6.7
P1        22    12.66       6.7
P-1       22    13.17       6.9
P-1       22    13.17       6.9
P-1       22    12.66       9.3
P1        22    12.83      10.7
P-1       22    13.37      10.9

The lowest of them:
Cc; a 7.673, b 13.058, c 5.289, α 90.0, β 96.5, γ 90.0
Mn 4a 0.258 0.910 0.918
V 4a 0.812 0.147 0.126
F 4a 0.812 0.017 0.136
F 4a 0.631 0.157 0.915
F 4a 0.527 0.644 0.374
F 4a 0.462 0.335 0.415
F 4a 0.460 0.966 0.985
F 4a 0.178 0.984 0.204
F 4a 0.317 0.196 0.635
F 4a 0.314 0.159 0.165
F 4a 0.717 0.830 0.897
Mn has 6 F at 1.71–1.95 Å; V has 6 F at 1.68–2.06 Å.

The lowest states of the two searches for VPd2F9, in the potential:
group  atoms  Å³/atom  meV/atom
P1        24    12.51       0.0
P1        24    12.52       0.0
P-1       24    12.52       0.0
P-1       24    12.52       0.0
P-1       48    12.51       0.1
P1        48    12.51       0.2
P-1       24    12.51       0.3
P-1       24    12.51       0.3
P-1       24    12.50       0.3
P-1       24    12.51       0.4
P-1       24    12.52       0.4
P-1       24    12.69       1.6

The lowest of them:
P1; a 4.977, b 4.988, c 13.951, α 89.9, β 89.9, γ 60.1
V 0.669 0.997 0.583
V 0.002 0.333 0.917
Pd 0.341 0.660 0.750
Pd 0.329 0.670 0.250
Pd 0.995 0.335 0.415
Pd 0.663 0.005 0.085
F 0.670 0.303 0.507
F 0.292 0.034 0.841
F 0.025 0.658 0.171
F 0.368 0.009 0.508
F 0.698 0.333 0.841
F 0.317 0.988 0.171
F 0.632 0.683 0.330
F 0.667 0.692 0.659
F 0.997 0.036 0.996
F 0.309 0.331 0.993
F 0.011 0.974 0.329
F 0.373 0.295 0.663
F 0.712 0.632 0.992
F 0.966 0.698 0.503
F 0.646 0.368 0.171
F 0.006 0.629 0.837
F 0.342 0.352 0.329
F 0.969 0.987 0.659
V has 6 F at 1.81–1.86 Å; Pd has 6 F at 1.90–2.18 Å.

The lowest states of the two searches for MnVPd2F12, in the potential:
group  atoms  Å³/atom  meV/atom
P-1       16    12.32       0.0
P-1       16    12.32       0.0
P-1       16    12.32       0.0
P-1       32    12.32       0.1
P-1       16    12.32       0.1
P-1       32    12.33       0.2
P-1       16    12.32       0.9
P-1       16    12.32       0.9
P-1       32    12.46       2.8
P1        16    12.13       5.8
P-1       32    12.75       5.8
P1        32    12.16       6.4

The lowest of them:
P-1; a 4.964, b 4.968, c 9.635, α 75.3, β 75.1, γ 60.3
Mn 1b 0.000 0.000 0.500
V 1e 0.500 0.500 0.000
Pd 2i 0.749 0.745 0.255
F 2i 0.159 0.756 0.121
F 2i 0.472 0.162 0.115
F 2i 0.765 0.466 0.115
F 2i 0.666 0.262 0.613
F 2i 0.958 0.669 0.614
F 2i 0.260 0.962 0.613
Mn has 6 F at 1.81 Å; V has 6 F at 1.81–1.85 Å; Pd has 6 F at 2.13–2.17 Å.

The lowest states of the two searches for MnV3Pd2F20, in the potential:
group  atoms  Å³/atom  meV/atom
P21       52    12.99       0.0
P21       52    12.98       0.0
P-1       52    12.97       0.1
P1        26    12.98       0.1
P1        26    12.98       0.1
P21       52    12.98       0.3
P21       52    12.99       0.3
P21       52    12.98       0.4
P1        52    12.99       0.5
P-1       52    12.98       0.6
P1        52    12.86       5.6
P1        52    12.77       6.4

The lowest of them:
P21; a 5.333, b 13.390, c 9.474, α 90.0, β 93.4, γ 90.0
Mn 2a 0.760 0.161 0.173
V 2a 0.260 0.342 0.164
V 2a 0.261 0.159 0.668
V 2a 0.760 0.342 0.666
Pd 2a 0.251 0.005 0.005
Pd 2a 0.751 0.001 0.500
F 2a 0.784 0.707 0.498
F 2a 0.457 0.276 0.722
F 2a 0.210 0.290 0.001
F 2a 0.049 0.773 0.779
F 2a 0.286 0.120 0.852
F 2a 0.415 0.957 0.383
F 2a 0.077 0.455 0.115
F 2a 0.419 0.550 0.870
F 2a 0.212 0.884 0.150
F 2a 0.085 0.044 0.620
F 2a 0.943 0.904 0.367
F 2a 0.549 0.408 0.127
F 2a 0.556 0.095 0.637
F 2a 0.955 0.596 0.860
F 2a 0.532 0.727 0.779
F 2a 0.956 0.226 0.720
F 2a 0.280 0.703 0.999
F 2a 0.709 0.295 0.500
F 2a 0.715 0.881 0.653
F 2a 0.795 0.120 0.358
Mn has 6 F at 1.73–1.87 Å; V has 6 F at 1.70–1.99 Å; Pd has 6 F at 2.11–2.18 Å.

The lowest states of the two searches for MnV3Pd2F22, in the potential:
group  atoms  Å³/atom  meV/atom
P1        56    13.46       0.0
P1        56    13.46       0.3
P1        56    13.57       0.6
P1        28    13.56       0.6
P1        56    13.66       0.7
P-1       56    13.77       1.3
P1        28    13.58       1.4
P1        56    13.61       1.6
P1        56    13.71       1.9
P1        28    13.78       2.1
P1        28    13.78       2.1
P1        28    13.70       2.2

The lowest of them:
P1; a 7.329, b 7.386, c 14.182, α 99.4, β 95.0, γ 91.8
Mn 0.264 0.912 0.368
Mn 0.765 0.411 0.368
V 0.683 0.106 0.130
V 0.345 0.454 0.633
V 0.653 0.510 0.873
V 0.181 0.609 0.130
V 0.846 0.954 0.632
V 0.148 0.015 0.870
Pd 0.263 0.415 0.365
Pd 0.345 0.955 0.631
Pd 0.762 0.913 0.367
Pd 0.844 0.455 0.631
F 0.693 0.730 0.853
F 0.310 0.002 0.961
F 0.191 0.433 0.038
F 0.369 0.003 0.486
F 0.065 0.868 0.591
F 0.106 0.771 0.064
F 0.546 0.494 0.402
F 0.241 0.382 0.512
F 0.465 0.060 0.158
F 0.763 0.969 0.223
F 0.818 0.628 0.331
F 0.455 0.520 0.754
F 0.161 0.818 0.248
F 0.415 0.676 0.601
F 0.065 0.789 0.850
F 0.908 0.188 0.141
F 0.124 0.544 0.669
F 0.805 0.438 0.777
F 0.789 0.738 0.668
F 0.480 0.829 0.333
F 0.476 0.574 0.940
F 0.209 0.698 0.408
F 0.202 0.236 0.854
F 0.818 0.504 0.963
F 0.693 0.929 0.039
F 0.870 0.502 0.487
F 0.565 0.363 0.595
F 0.612 0.269 0.064
F 0.045 0.994 0.402
F 0.732 0.875 0.511
F 0.964 0.559 0.159
F 0.264 0.470 0.222
F 0.317 0.129 0.330
F 0.962 0.034 0.755
F 0.663 0.318 0.248
F 0.904 0.171 0.597
F 0.575 0.283 0.852
F 0.406 0.691 0.139
F 0.626 0.040 0.672
F 0.304 0.937 0.777
F 0.274 0.232 0.664
F 0.981 0.328 0.334
F 0.973 0.085 0.939
F 0.709 0.197 0.408
Mn has 6 F at 1.80–1.82 Å; V has 5 or 6 F at 1.68–2.10 Å, not counting any longer bonds; Pd has 6 F at 2.11–2.16 Å.
